# Excerpts of the magnetic runs: K8MnZn2Co2Cu2PtF24 (part 4 of 4)

These runs are our DFT code's, and start from VASP's structure. Unless another functional is named they are based on r²SCAN, with a Hubbard U where the polymorph has one.

The nominal charges in K8MnZn2Co2Cu2PtF24 are K +1, Mn +2, Zn +2, Co +2, Cu +2, Pt +2 and F -1.

Our DFT code, linear response in r²SCAN+U, polymorph S675, in the lowest state of an earlier search, with U in = Co 3.2 eV, Cu 2.04 eV, Mn 0.9 eV, Pt 2.73 eV, cell repeated 2×1×1
Crystal: 80 atoms, lattice volume = 1085.706 Å³
Mn (atom 32 and its equivalents): n₀ = 5.2152, χ₀ = -0.0526 eV⁻¹, χ = -0.0441 eV⁻¹, U = 3.577 eV
Co (atom 33 and its equivalents): n₀ = 7.1729, χ₀ = -0.0396 eV⁻¹, χ = -0.0342 eV⁻¹, U = 3.987 eV
Co (atom 34 and its equivalents): n₀ = 7.1705, χ₀ = -0.0375 eV⁻¹, χ = -0.0328 eV⁻¹, U = 3.778 eV
Cu (atom 35 and its equivalents): n₀ = 9.1757, χ₀ = -0.0680 eV⁻¹, χ = -0.0590 eV⁻¹, U = 2.168 eV
Cu (atom 36 and its equivalents): n₀ = 9.1621, χ₀ = -0.0635 eV⁻¹, χ = -0.0561 eV⁻¹, U = 1.989 eV
Pt (atom 39 and its equivalents): n₀ = 8.4476, χ₀ = -0.1298 eV⁻¹, χ = -0.0945 eV⁻¹, U = 2.837 eV

Our DFT code, linear response in r²SCAN+U, polymorph S675, in the lowest state of an earlier search, with U in = Co 3.88 eV, Cu 2.08 eV, Mn 3.58 eV, Pt 2.84 eV, cell repeated 2×1×1
Crystal: 80 atoms, lattice volume = 1085.706 Å³
Mn (atom 32 and its equivalents): n₀ = 5.1839, χ₀ = -0.0364 eV⁻¹, χ = -0.0330 eV⁻¹, U = 2.840 eV
Co (atom 33 and its equivalents): n₀ = 7.1639, χ₀ = -0.0368 eV⁻¹, χ = -0.0322 eV⁻¹, U = 3.907 eV
Co (atom 34 and its equivalents): n₀ = 7.1623, χ₀ = -0.0342 eV⁻¹, χ = -0.0304 eV⁻¹, U = 3.648 eV
Cu (atom 35 and its equivalents): n₀ = 9.1747, χ₀ = -0.0671 eV⁻¹, χ = -0.0584 eV⁻¹, U = 2.152 eV
Cu (atom 36 and its equivalents): n₀ = 9.1614, χ₀ = -0.0628 eV⁻¹, χ = -0.0556 eV⁻¹, U = 1.983 eV
Pt (atom 39 and its equivalents): n₀ = 8.4435, χ₀ = -0.1250 eV⁻¹, χ = -0.0925 eV⁻¹, U = 2.800 eV

Our DFT code, linear response in r²SCAN+U, polymorph S675, in the lowest state of the search below, with U in = Co 3.78 eV, Cu 2.07 eV, Mn 2.84 eV, Pt 2.8 eV, cell repeated 2×1×1
Crystal: 80 atoms, lattice volume = 1085.706 Å³
Mn (atom 32 and its equivalents): n₀ = 5.1923, χ₀ = -0.0399 eV⁻¹, χ = -0.0355 eV⁻¹, U = 3.015 eV
Co (atom 33 and its equivalents): n₀ = 7.1655, χ₀ = -0.0368 eV⁻¹, χ = -0.0322 eV⁻¹, U = 3.903 eV
Co (atom 34 and its equivalents): n₀ = 7.1634, χ₀ = -0.0349 eV⁻¹, χ = -0.0309 eV⁻¹, U = 3.692 eV
Cu (atom 35 and its equivalents): n₀ = 9.1753, χ₀ = -0.0675 eV⁻¹, χ = -0.0587 eV⁻¹, U = 2.169 eV
Cu (atom 36 and its equivalents): n₀ = 9.1617, χ₀ = -0.0630 eV⁻¹, χ = -0.0557 eV⁻¹, U = 1.989 eV
Pt (atom 39 and its equivalents): n₀ = 8.4439, χ₀ = -0.1258 eV⁻¹, χ = -0.0929 eV⁻¹, U = 2.803 eV

U by element, polymorph S675. The U used comes from the state before the last search, as the mean over that element's sites, and the last column is how far it moves when recalculated in that search's lowest state
element  U used (eV)  from             change (eV)
Co       3.78         linear response  0.02
Cu       2.07         linear response  0.01
Mn       2.84         linear response  0.18
Pt       2.8          linear response  0.0

Occupation-matrix control in r²SCAN+U, polymorph S675, Mn with 5 electrons: 5 of 5 starts converged (the shell has 1 high-spin filling), and the lowest 5 are listed
start                        above lowest (eV an ion)  gap (eV)  moments (μB)
↑ z2 xz yz x2-y2 xy, ↓ none  0.0000                    1.57      Mn +4.19 Co +2.64,+2.65 Cu +0.78,+0.80 Pt +0.02
↑ xz yz x2-y2 xy, ↓ xy       2.0246                    1.02      Mn +2.56 Co +2.64,+2.65 Cu +0.77,+0.78 Pt -0.00
↑ z2 xz yz xy, ↓ xy          2.3781                    0.41      Mn +2.55 Co +2.64,+2.65 Cu +0.78,+0.80 Pt +0.03
↑ xz yz xy, ↓ yz xy          3.4172                    0.82      Mn +0.86 Co +2.64,+2.65 Cu +0.78,+0.80 Pt +0.01
↑ xz yz xy, ↓ xz xy          3.4203                    0.83      Mn +0.86 Co +2.64,+2.65 Cu +0.78,+0.80 Pt +0.01

Occupation-matrix control in r²SCAN+U, polymorph S675, Co with 7 electrons: 12 of 12 starts converged (the shell has 10 high-spin fillings), and the lowest 10 are listed
start                            above lowest (eV an ion)  gap (eV)  moments (μB)
↑ z2 xz yz x2-y2 xy, ↓ x2-y2 xy  0.0000                    1.57      Mn +4.19 Co +2.64,+2.65 Cu +0.78,+0.80 Pt +0.02
↑ z2 xz yz x2-y2 xy, ↓ z2 x2-y2  0.0058                    1.57      Mn +4.19 Co +2.64,+2.65 Cu +0.78,+0.80 Pt +0.02
↑ z2 xz yz x2-y2 xy, ↓ xz xy     0.1528                    1.58      Mn +4.19 Co +2.64,+2.65 Cu +0.78,+0.80 Pt +0.02
↑ z2 xz yz x2-y2 xy, ↓ yz xy     0.1711                    1.48      Mn +4.19 Co +2.64,+2.65 Cu +0.78,+0.80 Pt +0.02
↑ z2 xz yz x2-y2 xy, ↓ xz yz     0.1823                    1.62      Mn +4.19 Co +2.64,+2.65 Cu +0.78,+0.80 Pt +0.02
↑ z2 xz yz x2-y2 xy, ↓ z2 yz     0.7218                    1.51      Mn +4.19 Co +2.65,+2.65 Cu +0.77,+0.78 Pt +0.01
↑ z2 xz yz x2-y2 xy, ↓ yz x2-y2  0.7219                    1.51      Mn +4.19 Co +2.65,+2.65 Cu +0.77,+0.78 Pt +0.01
↑ z2 xz yz x2-y2 xy, ↓ z2 xy     0.7493                    1.37      Mn +4.19 Co +2.64,+2.66 Cu +0.76,+0.79 Pt +0.02
↑ z2 xz yz x2-y2 xy, ↓ xz x2-y2  0.7631                    1.16      Mn +4.19 Co +2.64,+2.65 Cu +0.77,+0.79 Pt +0.02
↑ z2 xz yz x2-y2 xy, ↓ z2 xz     0.7631                    1.16      Mn +4.19 Co +2.64,+2.65 Cu +0.77,+0.79 Pt +0.02

Occupation-matrix control in r²SCAN+U, polymorph S675, Cu with 9 electrons: 5 of 5 starts converged (the shell has 5 high-spin fillings), and the lowest 5 are listed
start                                  above lowest (eV an ion)  gap (eV)  moments (μB)
↑ z2 xz yz x2-y2 xy, ↓ xz yz x2-y2 xy  0.0000                    1.57      Mn +4.19 Co +2.64,+2.65 Cu +0.78,+0.80 Pt +0.02
↑ z2 xz yz x2-y2 xy, ↓ z2 xz x2-y2 xy  0.0000                    1.57      Mn +4.19 Co +2.64,+2.65 Cu +0.78,+0.80 Pt +0.02
↑ z2 xz yz x2-y2 xy, ↓ z2 xz yz x2-y2  0.0000                    1.57      Mn +4.19 Co +2.64,+2.65 Cu +0.78,+0.80 Pt +0.02
↑ z2 xz yz x2-y2 xy, ↓ z2 xz yz xy     0.3388                    0.81      Mn +4.19 Co +2.64,+2.65 Cu +0.77,+0.84 Pt +0.02
↑ z2 xz yz x2-y2 xy, ↓ z2 yz x2-y2 xy  1.2185                    0.26      Mn +4.19 Co +2.64,+2.65 Cu +0.85,+0.87 Pt +0.02

Occupation-matrix control in r²SCAN+U, polymorph S675, Pt with 8 electrons: 12 of 12 starts converged, and the lowest 12 end within 1 meV an ion of each other
above lowest (eV an ion)  gap (eV)  moments (μB)
0.0000                    1.57      Mn +4.19 Co +2.64,+2.65 Cu +0.78,+0.80 Pt +0.02

U-ramping in r²SCAN+U, polymorph S675
share of U  E (eV)        gap (eV)
0           -78423.71712  0.294
0.1         -78423.4324   0.403
0.2         -78423.1557   0.524
0.4         -78422.62156  0.781
0.6         -78422.10938  1.044
0.8         -78421.61659  1.307
1           -78421.14147  1.566

The routes to the ground state at that U, polymorph S675. Each is named for its start, which the run is free to leave. The fillings tried have the nominal charge's count of electrons, or one within an electron of it. Where none of them beat the state that the search began with, an element's lowest filling is that state's
route                          E (eV)        gap (eV)  moments (μB)
lowest of all                  -78421.22106  1.804     Mn +4.19 Co +2.63,-2.63 Cu +0.77,+0.80 Pt +0.02
each element's lowest filling  -78421.15137  1.569     Mn +4.19 Co +2.64,+2.65 Cu +0.78,+0.80 Pt +0.02
Our code's search              -78421.22106  1.804     Mn +4.19 Co +2.63,-2.63 Cu +0.77,+0.80 Pt +0.02
U-ramping                      -78421.14147  1.566     Mn +4.19 Co +2.64,+2.65 Cu +0.78,+0.80 Pt +0.02

Unlike fillings after relaxation of the cell and atoms in r²SCAN+U+D4, polymorph S675. The spin orders are calculated on filling 1
state      atoms  volume (Å³ an atom)  space group  E (eV)       gap (eV)  moments (μB)
filling 1  40     13.808               P1           -78423.1413  1.76      Mn +4.22 Co +2.65,+2.66 Cu +0.77,+0.80 Pt +0.02
filling 2  40     13.809               P1           -78423.133   1.772     Mn +4.22 Co +2.65,+2.66 Cu +0.77,+0.80 Pt +0.02

The primitive cell to which the supercells and wavevectors below refer, and its spins, polymorph S675
a =  -5.7496  -0.0013  -0.0015  (Å; length 5.750)
b =   0.0132   3.1367  -9.5587  (Å; length 10.060)
c =   0.0064 -10.0574   0.0231  (Å; length 10.057)
element  fractional position   moment (μB)
Mn       0.9938 0.3451 0.1681  +4.22
Co       0.9948 0.8419 0.6678  +2.65
Co       0.4815 0.0892 0.9170  +2.66
Cu       0.4627 0.8491 0.1754  +0.77
Cu       0.9813 0.0937 0.4204  +0.80

Collinear spin orders in r²SCAN+U, polymorph S675: the lowest 14 of 33, each against parallel spins in its own supercell (rows of the matrix on the primitive cell)
supercell    spins       above parallel (meV a primitive cell)  gap (eV)
100/020/001  uddddduuuu  -104.093                               2.13
100/010/001  uudud       -101.315                               2.09
100/010/001  uuddd       -84.660                                2.08
101/010/002  uududdudud  -82.862                                2.03
200/010/001  uududddudu  -79.576                                2.13
200/010/001  uuudddduuu  -75.162                                2.08
101/010/002  uuddduduuu  -74.634                                1.98
100/010/001  ududd       -72.825                                1.93
100/010/001  uddud       -69.051                                2.09
200/010/001  uuududdduu  -67.480                                2.00
200/010/001  udduuduudd  -67.473                                2.11
100/010/001  uuudd       -65.215                                1.88
100/010/001  uuduu       -64.775                                2.00
100/010/001  ududu       -63.766                                1.89

The order that is called the lowest from here on, polymorph S675
uddddduuuu in 100/020/001

Heisenberg fit, E = −Σ J s·s′ over pairs of unit spins within 7.0 Å, polymorph S675: 33 orders, rms energy 63.382 meV, rms miss of an order that is left out 3.869 meV
pair   distance (Å)  pairs a cell  J (meV)         error (meV)
Co–Co  4.05–4.16     2             -5.592          0.415
Co–Co  5.75–5.75     2             -0.576          0.455
Co–Cu  4.07–4.07     2             -8.457          0.415
Co–Cu  5.66–5.84     7             -0.326          0.148
Co–Cu  5.93–5.93     1             not determined
Co–Cu  6.95–6.98     2             not determined
Co–Mn  4.10–4.19     2             -5.125          0.462
Co–Mn  5.87–5.91     2             -0.287          0.341
Cu–Cu  4.00–4.15     2             -0.556          0.428
Cu–Cu  5.75–5.75     2             0.102           0.457
Cu–Mn  4.11–4.11     1             -10.686         0.743
Cu–Mn  5.69–5.87     3             -0.518          0.309
Cu–Mn  5.90–5.90     1             not determined
Mn–Mn  5.75–5.75     1             not determined

Our DFT code, HSE06, polymorph S675, the lowest order, run in supercell 100/020/001
Crystal: 80 atoms, lattice volume = 1104.633 Å³
Magnetization: 0.0000 μB (369.0000 up, 369.0000 down)
Absolute magnetization: 25.7447 μB (∫|ρ↑−ρ↓|, with the PAW one-centre terms)
E sigma→0 (E₀):  -156587.170971 eV

Our DFT code, HSE06, polymorph S675, a rival (uudud in 100/010/001), run in supercell 100/020/001
Crystal: 80 atoms, lattice volume = 1104.633 Å³
Magnetization: 10.0000 μB (374.0000 up, 364.0000 down)
Absolute magnetization: 25.7925 μB (∫|ρ↑−ρ↓|, with the PAW one-centre terms)
E sigma→0 (E₀):  -156587.166003 eV

That rival above the lowest order, polymorph S675. It is the closest among the orders that fit one supercell with the lowest, kept their moments before the hybrid and differ from it in the fitted pairs' alignments. The hybrid's difference is rounded to a hundredth of a meV
functional  meV a primitive cell
r²SCAN+U    2.778
HSE06       2.480

Classical Monte Carlo on the fitted couplings, without anisotropy, polymorph S675. Those that aren't determined keep the damped fit's own values. The order parameter m is the root of the spins' share in their strongest wavevector, and the other columns are the largest cell's. χ is from the net moment's mean square with nothing subtracted, so in a cell with a net moment it grows with the cell
T (K)  m, 480 spins  m, 1440 spins  m, 3840 spins  C (k_B a spin)  χ (μB/T a spin)  net moment / saturation  wavevector
9.64   0.871         0.867          0.862          0.96            0.0441           0.009                    0 0.5 0
11.9   0.843         0.833          0.829          0.97            0.0464           0.010                    0 0.5 0
15.8   0.782         0.769          0.766          0.99            0.0394           0.011                    0 0.5 0
20     0.723         0.705          0.695          0.98            0.0453           0.013                    0 0.5 0
25.9   0.593         0.573          0.560          1.28            0.0468           0.015                    0 0.5 0
34.4   0.357         0.244          0.174          1.36            0.051            0.019                    0 0.375 0
45.7   0.233         0.152          0.101          0.89            0.0273           0.016                    0 0.375 0
56.5   0.208         0.134          0.087          0.53            0.0197           0.015                    0 0.25 0
75     0.196         0.121          0.078          0.45            0.0132           0.014                    0 0.25 0.875

Peaks in that Monte Carlo, polymorph S675
spins  peak of m's variance (K)  maximum of smoothed C (K)  its height (k_B a spin)
480    31.94                     32.1                       1.39
1440   31.89                     29.9                       1.54
3840   31.78                     27.9                       1.37
peak of m's variance for 8 sets of couplings drawn from the fit's errors, each cooled through half as many temperatures, 480 spins (K): 31.41, 34.38, 9.44, 26.81, 27.66, 29.21, 33.44, 23.39
their standard deviation (K): 7.95
m at the lowest temperature (2 K), from the smallest cell to the largest: 0.975, 0.973, 0.972
the largest cell's strongest wavevector at the 40 temperatures below the peak: 0 0.5 0 at 40
its highest m there: 0.972

The lowest order after its own relaxation in r²SCAN+U+D4, polymorph S675. A supercell has its own k-mesh, so this energy doesn't compare with the primitive cell's
state         atoms  volume (Å³ an atom)  space group  E (eV)        gap (eV)  moments (μB)
lowest order  80     13.789               P1           -156846.4969  2.102     Mn +4.20,-4.20 Co -2.64,-2.64,+2.64,+2.64 Cu -0.76,-0.77,+0.76,+0.77 Pt +0.00,-0.00



Our DFT code, the lowest of the runs with spin–orbit coupling, polymorph S675. Fully relativistic potentials give this energy a zero of its own.
  R²SCAN+U gives a shell that isn't half full too little orbital moment, in an f shell by several times, so its orbital and total
  moments here are unreliable
Magnetization: |M| = 0.0000 μB,  M = (+0.0000, -0.0000, -0.0000) μB
E sigma→0 (E₀):  -156759.399707 eV
--- Hubbard shell moments (per corrected site; Tr N in electrons; μ in μ_B) ---
  shell 0 (Mn): Tr N=5.1844  μ_S=(-0.0000, +3.3615, +3.3615)  μ_L=(+0.0001, +0.0001, -0.0000)  μ=(+0.0000, +3.3615, +3.3614)
  shell 1 (Co): Tr N=7.1645  μ_S=(-0.0000, -1.9831, -1.9832)  μ_L=(-0.0007, -0.0640, -0.0688)  μ=(-0.0007, -2.0471, -2.0520)
  shell 2 (Co): Tr N=7.1687  μ_S=(-0.0000, -1.9825, -1.9825)  μ_L=(+0.0003, -0.0632, -0.0639)  μ=(+0.0003, -2.0457, -2.0464)
  shell 3 (Cu): Tr N=9.1824  μ_S=(-0.0006, -0.5234, -0.5232)  μ_L=(-0.0380, -0.0305, -0.0276)  μ=(-0.0386, -0.5539, -0.5509)
  shell 4 (Cu): Tr N=9.1756  μ_S=(+0.0007, -0.5356, -0.5355)  μ_L=(+0.0420, -0.0362, -0.0314)  μ=(+0.0427, -0.5718, -0.5669)
  (the other shells' lines are left out)

Our DFT code, high-frequency dielectric tensor by linear response in HSE06, polymorph S675, and the hybrid's share of exact exchange
  2.248   -0.002    0.000
 -0.002    2.311   -0.014
  0.000   -0.014    2.301
3 / trace = 3 / 6.860 = 0.437
Our DFT code warned that the k-mesh looks too coarse for this response.

On the structure relaxed in r2SCAN+EpsX+D4, polymorph S675 (80 atoms, P1, 13.405 Å³ an atom). The gaps are between the points of a coarse k-mesh, and so are upper limits
method and order                E (eV)         gap (eV)  net moment (μB)  moments (μB)
r2SCAN+EpsX+D4, lowest order    -156776.6284   7.895     0.0              Mn +4.27,-4.27 Co -2.69,-2.69,+2.69,+2.69 Cu -0.86,-0.88,+0.86,+0.88 Pt +0.00,-0.00
r2SCAN+EpsX+D4, parallel spins  -156776.50937  7.884     26.0             Mn +4.27,+4.27 Co +2.69,+2.70,+2.69,+2.70 Cu +0.87,+0.88,+0.87,+0.88 Pt +0.01,+0.01
HSE06+D4, lowest order          -156595.17303  3.399     0.0              Mn +4.19,-4.19 Co -2.62,-2.63,+2.62,+2.63 Cu -0.79,-0.81,+0.79,+0.81 Pt +0.00,-0.00

The lowest order's own cell after that relaxation, and its moments over 0.3 μB, polymorph S675
a =   5.6995  -0.0011  -0.0003  (Å; length 5.699)
b =  -0.0105   9.9492  -0.0091  (Å; length 9.949)
c =  -0.0401   3.7695  18.9089  (Å; length 19.281)
element  fractional position   moment (μB)
Mn       0.0057 0.5049 0.3276  +4.27
Co       0.0047 0.2525 0.0789  -2.69
Co       0.5186 0.6277 0.4553  -2.69
Cu       0.5373 0.7489 0.0749  -0.86
Cu       0.0199 0.1268 0.4536  -0.88
Mn       0.0057 0.0049 0.8276  -4.27
Co       0.0047 0.7525 0.5789  +2.69
Co       0.5186 0.1277 0.9553  +2.69
Cu       0.5373 0.2489 0.5749  +0.86
Cu       0.0199 0.6268 0.9536  +0.88

Starting structure, polymorph S696, from a relaxation in r²SCAN+rVV10 that was later run again
atoms  volume (Å³ an atom)
40     13.590

Our DFT code, linear response in r²SCAN+U, polymorph S696, in a first state, with U in = Co 4.0 eV, Cu 4.0 eV, Mn 4.0 eV, Pt 4.0 eV, cell repeated 1×1×1
Crystal: 40 atoms, lattice volume = 543.612 Å³
Mn (atom 32 and its equivalents): n₀ = 5.1701, χ₀ = -0.0307 eV⁻¹, χ = -0.0287 eV⁻¹, U = 2.229 eV
Co (atom 33 and its equivalents): n₀ = 7.1849, χ₀ = -0.0388 eV⁻¹, χ = -0.0337 eV⁻¹, U = 3.915 eV
Co (atom 34 and its equivalents): n₀ = 7.1547, χ₀ = -0.0355 eV⁻¹, χ = -0.0312 eV⁻¹, U = 3.847 eV
Cu (atom 35 and its equivalents): n₀ = 9.1773, χ₀ = -0.0660 eV⁻¹, χ = -0.0569 eV⁻¹, U = 2.317 eV
Cu (atom 36 and its equivalents): n₀ = 9.1552, χ₀ = -0.0549 eV⁻¹, χ = -0.0499 eV⁻¹, U = 1.811 eV
Pt (atom 39 and its equivalents): n₀ = 8.4503, χ₀ = -0.1107 eV⁻¹, χ = -0.0828 eV⁻¹, U = 3.005 eV

Mean energy of the shell's filled levels (eV), polymorph S696, and the U at which r²SCAN+U meets HSE06: U in + (HSE06 − at U in) / (at U in + 1 − at U in)
element  measured from                      HSE06  at U in  at U in + 1  U (eV)
Mn       the mean of the filled F p levels  2.771  1.105    0.565        0.91

Our DFT code, linear response in r²SCAN+U, polymorph S696, in the lowest state of an earlier search, with U in = Co 3.88 eV, Cu 2.06 eV, Mn 0.91 eV, Pt 3.0 eV, cell repeated 1×1×1
Crystal: 40 atoms, lattice volume = 543.612 Å³
Mn (atom 32 and its equivalents): n₀ = 5.2087, χ₀ = -0.0433 eV⁻¹, χ = -0.0386 eV⁻¹, U = 2.804 eV
Co (atom 33 and its equivalents): n₀ = 7.1719, χ₀ = -0.0373 eV⁻¹, χ = -0.0326 eV⁻¹, U = 3.810 eV
Co (atom 34 and its equivalents): n₀ = 7.1565, χ₀ = -0.0362 eV⁻¹, χ = -0.0317 eV⁻¹, U = 3.885 eV
Cu (atom 35 and its equivalents): n₀ = 9.2051, χ₀ = -0.0912 eV⁻¹, χ = -0.0698 eV⁻¹, U = 3.139 eV
Cu (atom 36 and its equivalents): n₀ = 9.1869, χ₀ = -0.0721 eV⁻¹, χ = -0.0610 eV⁻¹, U = 2.409 eV
Pt (atom 39 and its equivalents): n₀ = 8.4438, χ₀ = -0.1276 eV⁻¹, χ = -0.0911 eV⁻¹, U = 3.046 eV

Our DFT code, linear response in r²SCAN+U, polymorph S696, in the lowest state of the search below, with U in = Co 3.85 eV, Cu 2.77 eV, Mn 2.8 eV, Pt 3.05 eV, cell repeated 1×1×1
Crystal: 40 atoms, lattice volume = 543.612 Å³
Mn (atom 32 and its equivalents): n₀ = 5.1842, χ₀ = -0.0349 eV⁻¹, χ = -0.0322 eV⁻¹, U = 2.446 eV
Co (atom 33 and its equivalents): n₀ = 7.1672, χ₀ = -0.0363 eV⁻¹, χ = -0.0319 eV⁻¹, U = 3.788 eV
Co (atom 34 and its equivalents): n₀ = 7.1562, χ₀ = -0.0367 eV⁻¹, χ = -0.0320 eV⁻¹, U = 3.921 eV
Cu (atom 35 and its equivalents): n₀ = 9.1979, χ₀ = -0.0820 eV⁻¹, χ = -0.0655 eV⁻¹, U = 2.881 eV
Cu (atom 36 and its equivalents): n₀ = 9.1749, χ₀ = -0.0648 eV⁻¹, χ = -0.0566 eV⁻¹, U = 2.160 eV
Pt (atom 39 and its equivalents): n₀ = 8.4466, χ₀ = -0.1242 eV⁻¹, χ = -0.0897 eV⁻¹, U = 3.017 eV

U by element, polymorph S696. The U used comes from the state before the last search, as the mean over that element's sites, and the last column is how far it moves when recalculated in that search's lowest state.
  This polymorph's U lies far from those of the other polymorphs and may be wrong, which would also change the cells relaxed with it and their couplings
element  U used (eV)  from             change (eV)
Co       3.85         linear response  0.0
Cu       2.77         linear response  -0.25
Mn       2.8          linear response  -0.35
Pt       3.05         linear response  -0.03

Occupation-matrix control in r²SCAN+U, polymorph S696, Mn with 5 electrons: 5 of 5 starts converged (the shell has 1 high-spin filling), and the lowest 5 are listed
start                        above lowest (eV an ion)  gap (eV)  moments (μB)
↑ z2 xz yz x2-y2 xy, ↓ none  0.0000                    1.10      Mn +4.21 Co +2.60,+2.62 Cu +0.76,+0.78 Pt +0.04
↑ z2 xz yz xy, ↓ yz          2.4573                    0.23      Mn +2.57 Co +2.60,+2.62 Cu +0.76,+0.78 Pt +0.04
↑ z2 xz yz xy, ↓ xz          2.5115                    0.32      Mn +2.57 Co +2.60,+2.62 Cu +0.76,+0.78 Pt +0.04
↑ xz yz xy, ↓ xz yz          3.4666                    0.90      Mn +0.86 Co +2.60,+2.62 Cu +0.76,+0.78 Pt +0.03
↑ xz yz xy, ↓ xz xy          3.5403                    0.78      Mn +0.86 Co +2.60,+2.62 Cu +0.76,+0.78 Pt +0.04

Occupation-matrix control in r²SCAN+U, polymorph S696, Co with 7 electrons: 12 of 12 starts converged (the shell has 10 high-spin fillings), and the lowest 10 are listed. Heights are counted from the state that the search began with, which lies below them all
start                            above lowest (eV an ion)  gap (eV)  moments (μB)
↑ z2 xz yz x2-y2 xy, ↓ x2-y2 xy  0.0966                    1.11      Mn +4.21 Co +2.60,+2.63 Cu +0.76,+0.78 Pt +0.04
↑ z2 xz yz x2-y2 xy, ↓ xz xy     0.1517                    1.07      Mn +4.21 Co +2.60,+2.62 Cu +0.76,+0.78 Pt +0.04
↑ z2 xz yz x2-y2 xy, ↓ xz yz     0.1696                    1.09      Mn +4.21 Co +2.60,+2.62 Cu +0.76,+0.78 Pt +0.04
↑ z2 xz yz x2-y2 xy, ↓ yz xy     0.2139                    1.14      Mn +4.21 Co +2.60,+2.62 Cu +0.76,+0.78 Pt +0.04
↑ z2 xz yz x2-y2 xy, ↓ z2 yz     0.7079                    1.07      Mn +4.21 Co +2.60,+2.62 Cu +0.75,+0.78 Pt +0.02
↑ z2 xz yz x2-y2 xy, ↓ yz x2-y2  0.7079                    1.07      Mn +4.21 Co +2.60,+2.62 Cu +0.75,+0.78 Pt +0.02
↑ z2 xz yz x2-y2 xy, ↓ z2 xy     0.7206                    1.06      Mn +4.21 Co +2.60,+2.63 Cu +0.75,+0.78 Pt +0.03
↑ z2 xz yz x2-y2 xy, ↓ z2 xz     0.7369                    1.10      Mn +4.21 Co +2.62,+2.62 Cu +0.74,+0.77 Pt +0.03
↑ z2 xz yz x2-y2 xy, ↓ xz x2-y2  0.7369                    1.10      Mn +4.21 Co +2.62,+2.62 Cu +0.74,+0.77 Pt +0.03
↑ xz yz x2-y2 xy, ↓ xz yz xy     0.8463                    1.13      Mn +4.20 Co +0.89,+0.90 Cu +0.75,+0.78 Pt +0.03

Occupation-matrix control in r²SCAN+U, polymorph S696, Cu with 9 electrons: 5 of 5 starts converged (the shell has 5 high-spin fillings), and the lowest 5 are listed
start                                  above lowest (eV an ion)  gap (eV)  moments (μB)
↑ z2 xz yz x2-y2 xy, ↓ z2 xz yz xy     0.0000                    1.10      Mn +4.21 Co +2.60,+2.62 Cu +0.76,+0.78 Pt +0.04
↑ z2 xz yz x2-y2 xy, ↓ z2 yz x2-y2 xy  0.0000                    1.09      Mn +4.21 Co +2.60,+2.62 Cu +0.76,+0.78 Pt +0.04
↑ z2 xz yz x2-y2 xy, ↓ z2 xz x2-y2 xy  0.3119                    0.00      Mn +4.21 Co +2.59,+2.62 Cu +0.02,+0.75 Pt +0.01
↑ z2 xz yz x2-y2 xy, ↓ xz yz x2-y2 xy  0.5362                    0.09      Mn +4.21 Co +2.60,+2.62 Cu +0.75,+0.82 Pt +0.02
↑ z2 xz yz x2-y2 xy, ↓ z2 xz yz x2-y2  0.6151                    0.04      Mn +4.21 Co +2.60,+2.62 Cu +0.75,+0.80 Pt +0.00

Occupation-matrix control in r²SCAN+U, polymorph S696, Pt with 8 electrons: 12 of 12 starts converged (the shell has 10 high-spin fillings), and the lowest 10 are listed
start                               above lowest (eV an ion)  gap (eV)  moments (μB)
↑ z2 xz yz x2-y2 xy, ↓ xz yz xy     0.0000                    1.09      Mn +4.21 Co +2.60,+2.62 Cu +0.76,+0.78 Pt +0.04
↑ z2 xz yz x2-y2 xy, ↓ xz yz x2-y2  0.0000                    1.10      Mn +4.21 Co +2.60,+2.62 Cu +0.76,+0.78 Pt +0.04
↑ z2 xz yz x2-y2 xy, ↓ yz x2-y2 xy  0.0000                    1.10      Mn +4.21 Co +2.60,+2.62 Cu +0.76,+0.78 Pt +0.04
↑ z2 xz yz x2-y2 xy, ↓ z2 x2-y2 xy  0.0000                    1.09      Mn +4.21 Co +2.60,+2.62 Cu +0.76,+0.78 Pt +0.04
↑ z2 xz yz x2-y2 xy, ↓ z2 xz xy     0.0001                    1.09      Mn +4.21 Co +2.60,+2.62 Cu +0.76,+0.78 Pt +0.04
↑ z2 xz yz xy, ↓ z2 xz yz xy        0.0001                    1.09      Mn +4.21 Co +2.60,+2.62 Cu +0.76,+0.78 Pt +0.04
↑ z2 xz yz x2-y2 xy, ↓ z2 xz yz     0.0002                    1.09      Mn +4.21 Co +2.60,+2.62 Cu +0.76,+0.78 Pt +0.04
↑ z2 xz yz x2-y2 xy, ↓ z2 yz xy     0.0002                    1.09      Mn +4.21 Co +2.60,+2.62 Cu +0.76,+0.78 Pt +0.04
↑ z2 xz yz x2-y2 xy, ↓ xz x2-y2 xy  0.0002                    1.10      Mn +4.21 Co +2.60,+2.62 Cu +0.76,+0.78 Pt +0.04
↑ xz yz x2-y2 xy, ↓ xz yz x2-y2 xy  0.7952                    0.04      Mn +4.21 Co +2.60,+2.61 Cu +0.76,+0.77 Pt -1.13

U-ramping in r²SCAN+U, polymorph S696
share of U  E (eV)        gap (eV)
0           -78423.57759  0.167
0.1         -78423.26063  0.239
0.2         -78422.95219  0.316
0.4         -78422.35899  0.48
0.6         -78421.79427  0.67
0.8         -78421.25498  0.873
1           -78420.73879  1.107

The routes to the ground state at that U, polymorph S696. Each is named for its start, which the run is free to leave. The fillings tried have the nominal charge's count of electrons, or one within an electron of it. Where none of them beat the state that the search began with, an element's lowest filling is that state's
route                          E (eV)        gap (eV)  moments (μB)
lowest of all                  -78420.95809  1.19      Mn +4.20 Co -2.59,-2.62 Cu +0.75,+0.78 Pt +0.02
each element's lowest filling  -78420.93175  1.096     Mn +4.21 Co +2.60,+2.62 Cu +0.76,+0.78 Pt +0.04
Our code's search              -78420.95809  1.19      Mn +4.20 Co -2.59,-2.62 Cu +0.75,+0.78 Pt +0.02
U-ramping                      -78420.73879  1.107     Mn +4.21 Co +2.60,+2.63 Cu +0.76,+0.78 Pt +0.04

Unlike fillings after relaxation of the cell and atoms in r²SCAN+U+D4, polymorph S696. The spin orders are calculated on filling 1
state      atoms  volume (Å³ an atom)  space group  E (eV)        gap (eV)  moments (μB)
filling 1  40     13.814               P-1          -78422.93179  1.422     Mn +4.24 Co +2.64,+2.65 Cu +0.76,+0.78 Pt +0.03
filling 2  40     13.818               P2/m         -78422.78426  1.335     Mn +4.24 Co +2.62,+2.65 Cu +0.76,+0.78 Pt +0.03
filling 3  40     13.82                P-1          -78422.9293   1.396     Mn +4.24 Co +2.64,+2.65 Cu +0.76,+0.78 Pt +0.03

The same in HSE06+D4, polymorph S696
state      E (eV)        gap (eV)  moments (μB)
filling 1  -78297.62413  2.329     Mn +4.24 Co +2.64,+2.64 Cu +0.79,+0.81 Pt +0.02
filling 2  -78297.5907   2.223     Mn +4.24 Co +2.62,+2.64 Cu +0.78,+0.81 Pt +0.03

The primitive cell to which the supercells and wavevectors below refer, and its spins, polymorph S696
a =  -8.0076  -0.0693  -0.0095  (Å; length 8.008)
b =   0.0004  -0.0279  -8.0816  (Å; length 8.082)
c =  -0.0748  -8.5393  -0.0301  (Å; length 8.540)
element  fractional position   moment (μB)
Mn       0.4998 0.0001 0.4998  +4.24
Co       0.4997 0.5001 0.9997  +2.64
Co       0.4998 0.5001 0.4997  +2.65
Cu       0.9997 0.5001 0.9997  +0.76
Cu       0.9998 0.0001 0.9997  +0.78

Collinear spin orders in r²SCAN+U, polymorph S696: the lowest 14 of 26, each against parallel spins in its own supercell (rows of the matrix on the primitive cell)
supercell    spins       above parallel (meV a primitive cell)  gap (eV)
100/010/001  uuddu       -75.663                                1.59
100/010/001  uuddd       -72.616                                1.51
100/010/001  uddud       -65.140                                1.60
100/010/001  udduu       -60.642                                1.53
100/010/001  uduud       -60.057                                1.60
100/010/001  uduuu       -55.012                                1.51
100/010/001  uudud       -51.155                                1.55
100/010/001  uuudu       -45.428                                1.60
101/011/002  uuuddddudu  -44.022                                1.55
101/011/002  udududuudd  -43.997                                1.55
101/011/002  uuududdudd  -43.862                                1.55
101/011/002  uuuudddddu  -43.799                                1.61
101/011/002  uduuududdd  -43.784                                1.61
101/011/002  uuuddddduu  -43.777                                1.60

The order that is called the lowest from here on, polymorph S696
uuddu in 100/010/001

Heisenberg fit, E = −Σ J s·s′ over pairs of unit spins within 7.0 Å, polymorph S696: 26 orders, rms energy 47.126 meV, rms miss of an order that is left out 0.615 meV
pair   distance (Å)  pairs a cell  J (meV)  error (meV)
Co–Co  4.27–4.27     2             -3.497   0.055
Co–Cu  4.00–4.00     2             -8.378   0.055
Co–Cu  5.68–5.69     4             -0.837   0.028
Co–Cu  5.80–5.80     2             -0.206   0.049
Co–Cu  5.90–5.90     2             -0.210   0.049
Co–Mn  4.04–4.04     2             -4.437   0.055
Co–Mn  5.86–5.86     2             -0.151   0.045
Co–Mn  5.90–5.90     2             -0.145   0.045
Cu–Cu  4.04–4.04     2             -2.618   0.055
Cu–Mn  5.80–5.80     2             -0.133   0.045
Cu–Mn  5.90–5.90     2             -0.142   0.045

Our DFT code, HSE06, polymorph S696, the lowest order, run in supercell 100/010/001
Crystal: 40 atoms, lattice volume = 552.567 Å³
Magnetization: 5.0000 μB (187.0000 up, 182.0000 down)
Absolute magnetization: 12.9426 μB (∫|ρ↑−ρ↓|, with the PAW one-centre terms)
E sigma→0 (E₀):  -78293.543174 eV

Our DFT code, HSE06, polymorph S696, a rival (uuddd in 100/010/001), run in supercell 100/010/001
Crystal: 40 atoms, lattice volume = 552.567 Å³
Magnetization: 3.0000 μB (186.0000 up, 183.0000 down)
Absolute magnetization: 12.9566 μB (∫|ρ↑−ρ↓|, with the PAW one-centre terms)
E sigma→0 (E₀):  -78293.539062 eV

That rival above the lowest order, polymorph S696. It is the closest among the orders that fit one supercell with the lowest, kept their moments before the hybrid and differ from it in the fitted pairs' alignments. The hybrid's difference is rounded to a hundredth of a meV
functional  meV a primitive cell
r²SCAN+U    3.047
HSE06       4.110

Classical Monte Carlo on the fitted couplings, without anisotropy, polymorph S696. The order parameter m is the root of the spins' share in their strongest wavevector, and the other columns are the largest cell's. χ is from the net moment's mean square with nothing subtracted, so in a cell with a net moment it grows with the cell
T (K)  m, 320 spins  m, 1080 spins  m, 4000 spins  C (k_B a spin)  χ (μB/T a spin)  net moment / saturation  wavevector
8.82   0.800         0.794          0.790          1.04            39.6             0.282                    0 0 0
10.9   0.769         0.761          0.754          0.98            28.1             0.264                    0 0 0
14.5   0.712         0.702          0.696          0.82            16.8             0.235                    0 0 0
19.2   0.630         0.614          0.604          1.01            8.69             0.195                    0 0 0
23.7   0.523         0.514          0.498          1.14            4.29             0.152                    0 0 0
31.5   0.329         0.220          0.135          1.02            0.0907           0.024                    0 0.1 0
41.8   0.265         0.160          0.092          0.57            0.0272           0.015                    0 0 0.125
51.7   0.246         0.146          0.082          0.45            0.019            0.014                    0 0 0.125
68.6   0.236         0.137          0.076          0.29            0.0137           0.014                    0 0.2 0.125

Peaks in that Monte Carlo, polymorph S696
spins  peak of m's variance (K)  maximum of smoothed C (K)  its height (k_B a spin)
320    26.76                     25.5                       1.34
1080   27.96                     23.7                       1.22
4000   28.81                     27.4                       1.30
peak of m's variance for 8 sets of couplings drawn from the fit's errors, each cooled through half as many temperatures, 320 spins (K): 25.88, 27.64, 28.04, 28.23, 27.1, 27.99, 27.36, 26.68
their standard deviation (K): 0.79
m at the lowest temperature (2 K), from the smallest cell to the largest: 0.929, 0.928, 0.927
the largest cell's strongest wavevector at the 41 temperatures below the peak: 0 0 0 at 41
its highest m there: 0.927

The lowest order after its own relaxation in r²SCAN+U+D4, polymorph S696
state         atoms  volume (Å³ an atom)  space group  E (eV)        gap (eV)  moments (μB)
lowest order  40     13.799               P-1          -78423.00845  1.575     Mn +4.23 Co +2.63,-2.64 Cu -0.73,+0.78 Pt -0.02



Our DFT code, the lowest of the runs with spin–orbit coupling, polymorph S696. Fully relativistic potentials give this energy a zero of its own.
  R²SCAN+U gives a shell that isn't half full too little orbital moment, in an f shell by several times, so its orbital and total
  moments here are unreliable
Magnetization: |M| = 5.0026 μB,  M = (-0.0046, +5.0026, +0.0040) μB
E sigma→0 (E₀):  -78379.504002 eV
--- Hubbard shell moments (per corrected site; Tr N in electrons; μ in μ_B) ---
  shell 0 (Mn): Tr N=5.1821  μ_S=(+0.0000, +4.7811, -0.0000)  μ_L=(+0.0000, +0.0006, -0.0000)  μ=(+0.0000, +4.7817, -0.0000)
  shell 1 (Co): Tr N=7.1648  μ_S=(-0.0000, +2.8060, +0.0001)  μ_L=(-0.0015, +0.0842, -0.0023)  μ=(-0.0016, +2.8903, -0.0022)
  shell 2 (Co): Tr N=7.1598  μ_S=(+0.0001, -2.8106, +0.0000)  μ_L=(-0.0013, -0.0915, -0.0019)  μ=(-0.0012, -2.9021, -0.0019)
  shell 3 (Cu): Tr N=9.1972  μ_S=(+0.0002, -0.7208, -0.0001)  μ_L=(-0.0091, -0.0054, -0.0011)  μ=(-0.0088, -0.7263, -0.0012)
  shell 4 (Cu): Tr N=9.1748  μ_S=(+0.0000, +0.7596, -0.0000)  μ_L=(-0.0008, +0.0945, +0.0001)  μ=(-0.0007, +0.8540, +0.0001)
  (the other shells' lines are left out)

Our DFT code, high-frequency dielectric tensor by linear response in HSE06, polymorph S696, and the hybrid's share of exact exchange
  2.312   -0.005    0.001
 -0.005    2.363    0.003
  0.001    0.003    2.311
3 / trace = 3 / 6.986 = 0.429
Our DFT code warned that the k-mesh looks too coarse for this response.


The lowest order's own cell after that relaxation, and its moments over 0.3 μB, polymorph S696
a =  -7.9295  -0.0929  -0.0135  (Å; length 7.930)
b =  -0.0038  -0.0290  -8.0097  (Å; length 8.010)
c =  -0.0999  -8.4564  -0.0312  (Å; length 8.457)
element  fractional position   moment (μB)
Mn       0.4998 0.0001 0.4997  +4.27
Co       0.4997 0.5001 0.9997  +2.68
Co       0.4998 0.5001 0.4996  -2.68
Cu       0.9997 0.5001 0.9996  -0.84
Cu       0.9997 0.0001 0.9997  +0.87
